# Thermal expansion and heat capacity: Ga2Sb5F21, polymorph S10

The nominal charges in Ga2Sb5F21 are Ga +3, Sb +3 and F -1.

Thermal expansion and heat capacity of polymorph S10, from harmonic phonons in the learned potential
| At 300 K | Value | Error bar | The bar covers |
| --- | --- | --- | --- |
| Volume expansion, first order (10⁻⁶/K) | 122.6 | ±1.6 | supercell, mesh and strain; the two theories |
| Volume expansion, quasi-harmonic over volume (10⁻⁶/K) | 122.9 | ±3.7 | the two theories; the fit's range |
| Grüneisen parameter, αBV/Cv | 0.74 | ±0.01 | supercell, mesh and strain; the two theories |
| Cp (J/(K mol of atoms)) | 21.53 | ±0.01 | supercell, mesh and strain; the expansion's bar |
| Vibrational entropy (J/(K mol of atoms)) | 27.58 | ±0.03 | supercell, mesh and strain |
| Static bulk modulus (GPa) | 13.6 | ±0.1 | supercell, mesh and strain |
| Bulk modulus, quasi-harmonic over volume (GPa) | 12.4 | ±0.3 | the fit's range |
| Cp (J/(g K)) | 0.525 | ±0.001 | supercell, mesh and strain; the expansion's bar |
| Debye temperature of the hot limit, from the mean square frequency (K) | 609 | not calculated | nothing |

Linear expansion of S10 at 300 K, to first order (10⁻⁶/K)
| Run | Along a | Along b | Along c | Least principal value | Middle | Greatest |
| --- | --- | --- | --- | --- | --- | --- |
| Main | 39.3 | 5.3 | 78.8 | −29.0 | 55.1 | 96.6 |
| Repeated with other settings | 39.9 | 6.5 | 78.5 | −28.5 | 56.4 | 96.4 |

Against temperature
| T (K) | Volume expansion, first order (10⁻⁶/K) | Volume expansion, quasi-harmonic over volume (10⁻⁶/K) | Cp, first order (J/(g K)) | Bulk modulus, quasi-harmonic over volume (GPa) |
| --- | --- | --- | --- | --- |
| 100 | 92.6 | 89.9 | 0.281 | 13.1 |
| 200 | 115.9 | 114.6 | 0.445 | 12.8 |
| 300 | 122.6 | 122.9 | 0.525 | 12.4 |

Sources of the error bar on the first-order volume expansion of S10, added in quadrature
| Source | Arithmetic | Change (10⁻⁶/K) |
| --- | --- | --- |
| supercell, mesh and strain | 124.20 − 122.64 | 1.56 |
| the two theories | 122.94 − 122.64 | 0.30 |

Limits and warnings
No bar covers anharmonicity beyond the quasi-harmonic level or the functional's error.
With the force constants interpolated between the supercell's own wave vectors, S10 has imaginary modes down to 0.62i THz, which are left out of any sum that meets them. At q = (0, −2/11, 1/11) in the conventional cell's reciprocal axes, interpolation gives 0.62i THz, and a supercell that holds that wave vector gives 0.22 THz. So that mode is an artefact of the interpolation. False softness tends to overstate the atoms' thermal motion, and makes other values that hang on the lowest modes less sure.
In S10 46% of the rms force at 600 K isn't harmonic, so its values at that temperature and above are rough.
No separate long-range electric term is added to the phonons, so the splitting of longitudinal from transverse optical modes is missing at Γ and rough near it.
Values above room temperature assume that the phase survives.

Wall time and hardware
The relaxation and the phonons at rest, under strain and at each volume, with their tests, in the learned potential, for S10 (28 atoms in the cell): 79 s on one H100 and 20 CPU cores, both shared with up to five other calculations.
